# A search for the whole electrode reaction for S9: VCo5F20

Its self-consistent runs, the preliminary ones and those for corrections included. Energies and band edges depend on the cutoff and k-points, and different programs and functionals share no zero
| Program | Functional | Cutoff (eV) | Cell | Å³/atom | k-points | Energy (eV) | Pressure (GPa) | Largest force (eV/Å) |
| --- | --- | --- | --- | --- | --- | --- | --- | --- |
| VASP | r2scan+rvv10 (spin) | 500 | Co2F6 | 10.287 | 13 | −61.10685 |  | 0.7741 |
| VASP | r2scan+rvv10 (spin) | 600 | Co2F6 | 11.210 | 16 | −61.63579 | 0.142 | 0.0008 |
| VASP | r2scan+rvv10 | 500 | Co2F6 | 11.210 | 24 | −61.06264 |  | 0.6143 |
| VASP | r2scan+rvv10 (spin) | 500 | Co2F6 | 11.210 | 24 | −61.56813 |  | 0.0113 |
| VASP | r2scan+rvv10 (spin) | 500 | Co2F6 | 11.210 | 24 | −61.91946 |  | 0.1611 |
| VASP | r2scan+rvv10 (spin) | 500 | Co4F12 | 11.210 | 36 | −123.59545 |  | 0.3190 |
| VASP | r2scan+rvv10 (spin) | 500 | Co2F6 | 11.210 | 28 | −61.56784 |  | 0.0105 |
| VASP | r2scan+rvv10 (spin) | 500 | Co4F12 | 11.210 | 12 | −123.51004 |  | 0.1701 |
| VASP | r2scan+rvv10 (spin) | 500 | Co4F12 | 11.210 | 36 | −123.82181 |  | 0.6483 |
| VASP | r2scan+rvv10 (spin) | 500 | Co4F12 | 11.210 | 31 | −123.52219 |  | 0.2029 |
| VASP | r2scan+rvv10 (spin) | 600 | Co4F12 | 11.358 | 12 | −124.18836 | −0.048 | 0.0091 |
| VASP | r2scan+rvv10 (spin) | 500 | V8F40 | 13.393 | 5 | −380.37592 |  | 0.5050 |
| VASP | r2scan+rvv10 | 600 | V8F40 | 12.939 | 4 | −380.45086 | −0.016 | 0.0165 |
| VASP | r2scan+rvv10 | 600 | V8F40 | 12.939 | 15 | −380.45245 | −0.009 | 0.0163 |
| VASP | r2scan+rvv10 (spin) | 500 | Na1F1 | 12.387 | 16 | −12.08489 |  | 0.0000 |
| VASP | r2scan+rvv10 | 600 | Na1F1 | 11.807 | 10 | −12.09076 | −0.020 | 0.0000 |
| VASP | r2scan+rvv10 | 600 | Na1F1 | 11.807 | 35 | −12.09080 | 0.127 | 0.0000 |
| VASP | r2scan+rvv10 (spin) | 500 | Na6V2F12 | 12.198 | 10 | −148.85122 |  | 0.1943 |
| VASP | r2scan+rvv10 (spin) | 600 | Na6V2F12 | 11.981 | 8 | −148.86814 | 0.075 | 0.0257 |
| VASP | r2scan+rvv10 | 500 | Na6V2F12 | 11.981 | 10 | −145.18760 |  | 0.1685 |
| VASP | r2scan+rvv10 (spin) | 500 | Na6V2F12 | 11.981 | 10 | −148.87310 |  | 0.0420 |
| VASP | r2scan+rvv10 (spin) | 500 | Na6V2F12 | 11.981 | 10 | −148.86975 |  | 0.0939 |
| VASP | r2scan+rvv10 (spin) | 500 | Na12V4F24 | 11.981 | 6 | −297.75314 |  | 0.0655 |
| VASP | r2scan+rvv10 (spin) | 600 | Na6V2F12 | 11.981 | 32 | −148.87452 | 0.198 | 0.0765 |
| VASP | r2scan+rvv10 (spin) | 500 | Co1 | 11.031 | 29 | −13.90649 |  | 0.0000 |
| VASP | r2scan+rvv10 (spin) | 600 | Co1 | 10.802 | 72 | −13.93967 | 0.095 | 0.0000 |
| VASP | r2scan+rvv10 | 500 | Co1 | 10.802 | 145 | −13.08435 |  | 0.0000 |
| VASP | r2scan+rvv10 (spin) | 500 | Co1 | 10.802 | 145 | −13.90750 |  | 0.0000 |
| VASP | r2scan+rvv10 (spin) | 500 | Co2 | 10.802 | 85 | −26.53914 |  | 0.0000 |
| VASP | r2scan+rvv10 (spin) | 500 | Co2 | 10.802 | 333 | −27.11464 |  | 0.0000 |
| VASP | r2scan+rvv10 (spin) | 500 | Co4 | 10.802 | 45 | −54.14057 |  | 0.0000 |
| VASP | r2scan+rvv10 (spin) | 500 | Co4 | 10.802 | 115 | −54.27641 |  | 1.3385 |
| VASP | r2scan+rvv10 (spin) | 600 | Co1 | 10.802 | 328 | −13.94200 | 0.957 | 0.0000 |
